# The study of a defect in HSE06 for F1-1: Si4SnPbO12

Its self-consistent runs, the preliminary ones and those for corrections included. Energies and band edges depend on the cutoff and k-points, and different programs and functionals share no zero. A gap that is reported also takes in k-points off these meshes
| Program | Functional | Cutoff (eV) | Cell | Å³/atom | k-points | Energy (eV) | Band edges on its mesh (eV) | Pressure (GPa) | Largest force (eV/Å) |
| --- | --- | --- | --- | --- | --- | --- | --- | --- | --- |
| Our DFT code | r2scan+rvv10 | 500 | Pb1Sn1Si4O12 | 9.348 | 12 | −27341.16239 | 9.0552 11.3514 | −0.421 | 0.0342 |
| Our DFT code | r2scan+rvv10 | 500 | Pb1Sn1Si4O12 | 9.333 | 12 | −27341.16291 | 9.0797 11.3997 | 0.007 | 0.0021 |
| Our DFT code | r2scan+rvv10 | 500 | Pb1Sn1Si4O12 | 9.333 | 40 | −27341.16310 | 9.0902 11.3999 | 0.009 | 0.0018 |
| Our DFT code | r2scan (the frozen core as stored) | 500 | Pb1Sn1Si4O12 | 9.333 | 12 | −27350.92444 | 9.0860 11.4091 | 1.241 | 0.0558 |
| Our DFT code | r2scan (the frozen core as stored) | 500 | Pb1Sn1Si4O12 | 9.333 | 40 | −27350.92463 | 9.0964 11.4091 | 1.244 | 0.0560 |
| Our DFT code | r2scan (the frozen core as stored) | 500 | Pb1Sn1Si4O12 | 9.333 | 40 | −27350.92463 | 9.0964 11.4091 |  |  |
| Our DFT code | hse06 (the frozen core as stored) | 500 | Pb1Sn1Si4O12 | 9.333 | 12 | −27300.48959 | 8.1972 11.6297 |  |  |
| Our DFT code | r2scan (the frozen core as stored) | 500 | Pb1Sn1Si4O12 | 9.333 | 24 | −27350.92460 | 9.0934 11.4091 | 1.243 | 0.0560 |
| VASP | r2scan | 420 | Pb1Sn1Si4O12 | 9.333 | 24 | −231.53957 |  | −1.467 | 0.0549 |
| VASP | r2scan+rvv10 | 420 | Pb1Sn1Si4O12 | 9.333 | 24 | −228.82442 |  | −2.792 | 0.0219 |
| Our DFT code | r2scan | 500 | Pb1Sn1Si4O12 | 9.333 | 12 | −27350.96491 | 9.0898 11.4160 | 1.431 | 0.0331 |
| Our DFT code | r2scan | 500 | Pb1Sn1Si4O12 | 9.333 | 40 | −27350.96509 | 9.1001 11.4161 | 1.433 | 0.0333 |
| Our DFT code | r2scan | 500 | Pb1Sn1Si4O12 | 9.333 | 12 | −27350.96491 | 9.0898 11.4161 |  |  |
| Our DFT code | r2scan | 500 | Pb1Sn1Si4O12 | 9.333 | 17 | −27350.96502 | 9.0970 11.4160 |  |  |

Its other runs
| Program | Run | Functional | Cutoff or basis | Atoms | k-mesh | Charge | Energy (eV) | Levels round the gap (eV) |
| --- | --- | --- | --- | --- | --- | --- | --- | --- |
| VASP | supercell | pbesol | 420 eV | 126 | one point |  | −948.65699 | 5.580 5.593 7.742 7.909 |
| VASP | supercell | pbesol | 420 eV | 126 | one point | +1 | −952.97546 | 5.580 5.605 7.715 7.899 |
| VASP | supercell | pbesol | 420 eV | 126 | one point | +1 | −953.13140 | 5.578 5.604 7.567 7.836 |
| VASP | supercell | pbesol | 420 eV | 126 | one point | -1 | −938.07332 | 5.638 7.566 7.754 7.855 |
| VASP | supercell | pbesol | 420 eV | 126 | one point | -1 | −938.07296 | 5.635 7.559 7.751 7.854 |
| VASP | supercell | pbesol | 420 eV | 126 | one point | -1 | −938.07376 | 5.634 7.562 7.750 7.852 |
| VASP | supercell | pbesol | 420 eV | 126 | one point | -1 | −938.07306 | 5.637 7.559 7.752 7.860 |
| VASP | supercell | pbesol | 420 eV | 126 | one point |  | −945.67510 | 5.596 7.362 7.774 7.903; 5.567 5.612 7.627 7.814 |
| VASP | supercell | pbesol | 420 eV | 126 | one point |  | −945.67495 | 5.596 7.370 7.769 7.899; 5.567 5.611 7.630 7.812 |
| VASP | supercell | r2scan+rvv10 | 420 eV | 126 | one point |  | −1601.74466 | 6.064 6.082 8.809 9.001 |
| VASP | supercell | r2scan+rvv10 | 420 eV | 126 | one point | +1 | −1607.40349 | 6.069 6.097 8.614 8.909 |
| VASP | supercell | r2scan+rvv10 | 420 eV | 126 | one point | -1 | −1590.55626 | 6.178 8.285 8.750 8.884 |
| VASP | supercell | r2scan+rvv10 | 420 eV | 126 | one point |  | −1599.08548 | 6.089 8.050 8.815 8.966; 6.057 6.111 8.663 8.862 |
| VASP | supercell | hse06 | 420 eV | 126 | one point | +1 | −1120.16843 | 5.146 5.196 8.857 9.161 |
| VASP | supercell | hse06 | 420 eV | 126 | one point |  | −1115.36856 | 5.141 5.189 9.043 9.269 |
| VASP | supercell | hse06 | 420 eV | 126 | one point |  | −1111.93209 | 5.190 7.515 9.044 9.224; 5.138 5.217 8.903 9.113 |
| VASP | supercell | hse06 | 420 eV | 126 | one point | -1 | −1103.52670 | 5.303 7.839 8.963 9.121 |
